# Local structure and the atoms' vibrations: Sm4Au3Br11, polymorph S2

The nominal charges in Sm4Au3Br11 are Sm +2, Au +1 and Br -1.

Local structure and the atoms' vibrations of polymorph S2: near contacts, from the learned potential's harmonic phonons
| Pair | Contacts in the primitive cell | Mean length (Å) | Static variance (Å²) | Thermal σ² at 20 K (Å²) | At 300 K | Range of lengths (Å) | Range of σ² at 300 K |
| --- | --- | --- | --- | --- | --- | --- | --- |
| Sm–Br | 56 | 2.991 | 0.0089 | 0.0027 | 0.0109 | 2.843 to 3.182 | 0.0061 to 0.0215 |
| Au–Br | 2 | 2.580 | 0.0000 | 0.0020 | 0.0072 | 2.580 to 2.580 | 0.0072 to 0.0072 |
| Sm–Au | 8 | 2.990 | 0.0010 | 0.0020 | 0.0094 | 2.946 to 3.022 | 0.0080 to 0.0105 |
| Au–Au from 2.59 Å | 9 | 2.676 | 0.0066 | 0.0013 | 0.0051 | 2.586 to 2.818 | 0.0029 to 0.0090 |
| Au–Au from 3.04 Å | 2 | 3.041 | 0.0000 | 0.0028 | 0.0235 | 3.041 to 3.041 | 0.0235 to 0.0235 |

The atoms' vibrations in S2, where β is the reduced partition function ratio for a nominal isotope one unit heavier than the element's mean mass
| Element | Kinetic energy at 300 K (meV) | Mean force constant (N/m) | 1000 ln β per mass unit at 300 K | At 600 K |
| --- | --- | --- | --- | --- |
| Br | 39.79 | 65 | 0.48 | 0.12 |
| Sm | 39.73 | 114 | 0.24 | 0.06 |
| Au | 39.59 | 129 | 0.16 | 0.04 |

Limits and warnings
The motion is harmonic, so the peaks are symmetric. These values have no error bar of their own.
The potential has no spins, so magnetic order, its heat capacity and its coupling to the lattice are left out.
In S2 41% of the rms force at 600 K isn't harmonic, so its values at that temperature and above are rough.
No separate long-range electric term is added to the phonons, so the splitting of longitudinal from transverse optical modes is missing at Γ and rough near it.
Neutrons are strongly absorbed by natural Sm, and that absorption is left out.

Wall time and hardware
The phonons, the pair distributions and the neutron spectra together, in the learned potential, for S2 (36 atoms in the cell): 34 s on one H100 and 20 CPU cores, both shared with up to five other calculations.
